# More states and competing phases in DFT: Ta4Se3O19

DFT here is VASP in r²SCAN+rVV10.

S16, as DFT relaxed it:
P1; a 7.084, b 7.283, c 8.147, α 73.9, β 77.7, γ 62.5
Ta 0.747 0.837 0.858
Ta 0.163 0.018 0.894
Ta 0.896 0.476 0.557
Ta 0.771 0.371 0.184
Se 0.599 0.019 0.455
Se 0.257 0.710 0.323
Se 0.451 0.506 0.820
O 0.371 0.767 0.764
O 0.933 0.939 0.888
O 0.577 0.403 0.994
O 0.487 0.484 0.325
O 0.252 0.454 0.829
O 0.104 0.576 0.425
O 0.214 0.773 0.116
O 0.755 0.086 0.280
O 0.899 0.350 0.370
O 0.009 0.213 0.037
O 0.637 0.411 0.661
O 0.270 0.302 0.182
O 0.743 0.996 0.609
O 0.449 0.001 0.896
O 0.673 0.764 0.441
O 0.353 0.111 0.208
O 0.752 0.644 0.075
O 0.097 0.212 0.681
O 0.838 0.606 0.748
Ta has 5 or 6 O at 1.87–2.18 Å; Se has 3 or 4 O at 1.60–1.72 Å; O–O contacts of 1.21 Å.

The relaxation of S16 on the coarser k-mesh, printed by the script:
step   energy/eV  volume/Å³  force/(eV/Å)  pressure/GPa  cycles
   1  -405.11586     356.49        0.7448         1.972      23
   2   -405.0878    363.665         0.676         0.743      15
   3  -405.15986    356.334        0.0702        -0.031      12
   4  -405.14187    357.892        0.2727        -0.624      12
   5  -405.16593    356.966        0.0699         0.015      13
   6  -405.16781    357.013         0.044        -0.065      11
   7  -405.16845    356.387        0.0315        -0.045      11

VASP's OSZICAR for S16, on the final 4×4×3 k-mesh:
       N       E                     dE             d eps       ncg     rms          rms(c)
DAV:   1     0.240106623564E+04    0.24011E+04   -0.10735E+05 12792   0.171E+03
DAV:   2    -0.179889016032E+03   -0.25810E+04   -0.23982E+04 20247   0.879E+02
DAV:   3    -0.494112552523E+03   -0.31422E+03   -0.30913E+03 18824   0.279E+02
DAV:   4    -0.509902846194E+03   -0.15790E+02   -0.15680E+02 19872   0.656E+01
DAV:   5    -0.510362712969E+03   -0.45987E+00   -0.45848E+00 19968   0.114E+01
DAV:   6    -0.510379823302E+03   -0.17110E-01   -0.17087E-01 19760   0.232E+00    0.611E+01
DAV:   7    -0.414868346188E+03    0.95511E+02   -0.21584E+01 18048   0.215E+01    0.513E+01
DAV:   8    -0.405445641223E+03    0.94227E+01   -0.81267E+01 19176   0.435E+01    0.415E+01
DAV:   9    -0.418754856845E+03   -0.13309E+02   -0.79645E+01 19136   0.520E+01    0.242E+01
DAV:  10    -0.404629216469E+03    0.14126E+02   -0.35859E+01 19232   0.348E+01    0.859E+00
DAV:  11    -0.405150632222E+03   -0.52142E+00   -0.35328E+00 18440   0.863E+00    0.484E+00
DAV:  12    -0.405222916540E+03   -0.72284E-01   -0.69875E-01 21224   0.482E+00    0.471E+00
DAV:  13    -0.405200798539E+03    0.22118E-01   -0.56798E-02 18800   0.142E+00    0.486E+00
DAV:  14    -0.405201132798E+03   -0.33426E-03   -0.20675E-02 20456   0.108E+00    0.289E+00
DAV:  15    -0.405174754591E+03    0.26378E-01   -0.37812E-02 18944   0.113E+00    0.102E+00
DAV:  16    -0.405168769868E+03    0.59847E-02   -0.15852E-02 19784   0.756E-01    0.142E+00
DAV:  17    -0.405168559660E+03    0.21021E-03   -0.11129E-03 19560   0.173E-01    0.105E+00
DAV:  18    -0.405168099458E+03    0.46020E-03   -0.47178E-04 20184   0.123E-01    0.636E-01
DAV:  19    -0.405167702192E+03    0.39727E-03   -0.76503E-04 19144   0.175E-01    0.261E-01
DAV:  20    -0.405167662156E+03    0.40035E-04   -0.82750E-05 17968   0.530E-02    0.166E-01
DAV:  21    -0.405167627657E+03    0.34499E-04   -0.70035E-05 17040   0.523E-02    0.141E-01
DAV:  22    -0.405167628458E+03   -0.80130E-06   -0.11939E-05  9080   0.247E-02
   1 F= -.40516763E+03 E0= -.40516763E+03  d E =-.764683E-13  mag=     2.0000

S17, as DFT relaxed it:
P1; a 6.825, b 7.264, c 8.279, α 105.1, β 92.6, γ 115.1
Ta 0.163 0.325 0.840
Ta 0.150 0.632 0.551
Ta 0.564 0.109 0.874
Ta 0.255 0.805 0.162
Se 0.333 0.251 0.473
Se 0.806 0.157 0.273
Se 0.900 0.822 0.880
O 0.849 0.218 0.807
O 0.084 0.074 0.947
O 0.366 0.926 0.988
O 0.551 0.971 0.297
O 0.656 0.806 0.874
O 0.846 0.361 0.448
O 0.744 0.247 0.119
O 0.211 0.072 0.279
O 0.134 0.709 0.351
O 0.943 0.706 0.018
O 0.398 0.904 0.659
O 0.646 0.598 0.257
O 0.139 0.146 0.590
O 0.454 0.302 0.868
O 0.276 0.448 0.430
O 0.723 0.725 0.397
O 0.244 0.533 0.059
O 0.930 0.709 0.687
O 0.210 0.536 0.739
Ta has 5 or 6 O at 1.85–2.12 Å; Se has 3 or 4 O at 1.62–1.75 Å; O–O contacts of 1.21 Å.

The relaxation of S17 on the coarser k-mesh, printed by the script:
step   energy/eV  volume/Å³  force/(eV/Å)  pressure/GPa  cycles
   1   -405.0674    352.283        0.6546         1.955      22
   2  -405.03972    359.372        0.6826         0.672      14
   3  -405.11286    353.425        0.0916         -0.23      12
   4  -405.09835    352.473        0.2738        -0.442      12
   5  -405.12174     353.02        0.0356         0.099      12

VASP's OSZICAR for S17, on the final 4×4×3 k-mesh:
       N       E                     dE             d eps       ncg     rms          rms(c)
DAV:   1     0.239178295939E+04    0.23918E+04   -0.10743E+05 12792   0.172E+03
DAV:   2    -0.182740416645E+03   -0.25745E+04   -0.23967E+04 20192   0.880E+02
DAV:   3    -0.494106182975E+03   -0.31137E+03   -0.30618E+03 18888   0.279E+02
DAV:   4    -0.509687351516E+03   -0.15581E+02   -0.15480E+02 20016   0.647E+01
DAV:   5    -0.510107177761E+03   -0.41983E+00   -0.41859E+00 20128   0.109E+01
DAV:   6    -0.510122660511E+03   -0.15483E-01   -0.15459E-01 19800   0.220E+00    0.611E+01
DAV:   7    -0.414662018537E+03    0.95461E+02   -0.21624E+01 17944   0.216E+01    0.514E+01
DAV:   8    -0.405408688637E+03    0.92533E+01   -0.81020E+01 19088   0.434E+01    0.413E+01
DAV:   9    -0.419624762872E+03   -0.14216E+02   -0.83704E+01 19344   0.526E+01    0.249E+01
DAV:  10    -0.404568211513E+03    0.15057E+02   -0.36994E+01 19280   0.356E+01    0.922E+00
DAV:  11    -0.405109011139E+03   -0.54080E+00   -0.38110E+00 18392   0.898E+00    0.558E+00
DAV:  12    -0.405182803805E+03   -0.73793E-01   -0.71462E-01 21136   0.449E+00    0.533E+00
DAV:  13    -0.405175332281E+03    0.74715E-02   -0.47054E-02 18456   0.125E+00    0.546E+00
DAV:  14    -0.405148231728E+03    0.27101E-01   -0.31677E-02 18504   0.124E+00    0.325E+00
DAV:  15    -0.405138733674E+03    0.94981E-02   -0.98083E-03 19728   0.675E-01    0.169E+00
DAV:  16    -0.405128494142E+03    0.10240E-01   -0.18225E-02 19344   0.762E-01    0.191E+00
DAV:  17    -0.405126881126E+03    0.16130E-02   -0.28161E-03 19600   0.292E-01    0.114E+00
DAV:  18    -0.405126085177E+03    0.79595E-03   -0.12972E-03 19208   0.226E-01    0.457E-01
DAV:  19    -0.405125935552E+03    0.14963E-03   -0.26070E-04 19304   0.101E-01    0.254E-01
DAV:  20    -0.405125883664E+03    0.51888E-04   -0.55655E-05 15664   0.452E-02    0.280E-01
DAV:  21    -0.405125859127E+03    0.24538E-04   -0.64006E-05 17880   0.478E-02    0.151E-01
DAV:  22    -0.405125858794E+03    0.33255E-06   -0.67385E-06  8112   0.190E-02
   1 F= -.40512586E+03 E0= -.40512586E+03  d E =-.612189E-12  mag=     2.0000

S18, as DFT relaxed it:
P1; a 7.538, b 9.683, c 9.827, α 85.4, β 89.9, γ 89.8
Ta 0.706 0.799 0.195
Ta 0.223 0.235 0.771
Ta 0.933 0.762 0.720
Ta 0.430 0.755 0.728
Ta 0.936 0.290 0.240
Ta 0.441 0.288 0.248
Ta 0.438 0.993 0.019
Ta 0.957 0.002 0.008
Se 0.839 0.546 0.455
Se 0.355 0.449 0.565
Se 0.692 0.538 0.944
Se 0.190 0.000 0.511
Se 0.695 0.053 0.456
Se 0.194 0.502 0.013
O 0.734 0.181 0.725
O 0.211 0.669 0.275
O 0.213 0.764 0.347
O 0.736 0.264 0.809
O 0.462 0.843 0.163
O 0.037 0.136 0.854
O 0.708 0.933 0.340
O 0.211 0.379 0.901
O 0.697 0.664 0.054
O 0.200 0.143 0.597
O 0.006 0.443 0.096
O 0.510 0.145 0.401
O 0.007 0.922 0.588
O 0.864 0.588 0.837
O 0.182 0.251 0.274
O 0.684 0.351 0.239
O 0.508 0.587 0.850
O 0.679 0.782 0.676
O 0.179 0.708 0.745
O 0.365 0.907 0.585
O 0.367 0.450 0.117
O 0.868 0.158 0.401
O 0.719 0.447 0.554
O 0.387 0.423 0.405
O 0.411 0.612 0.573
O 0.956 0.659 0.534
O 0.399 0.131 0.855
O 0.942 0.843 0.150
O 0.904 0.164 0.110
O 0.469 0.161 0.120
O 0.934 0.875 0.863
O 0.427 0.863 0.876
O 0.455 0.335 0.674
O 0.979 0.459 0.365
O 0.195 0.996 0.065
O 0.697 0.969 0.033
O 0.150 0.412 0.623
O 0.714 0.645 0.339
Ta has 6 O at 1.83–2.23 Å; Se has 3 or 4 O at 1.60–1.72 Å; O–O contacts of 1.20 Å.

The relaxation of S18 on the coarser k-mesh, printed by the script:
step   energy/eV  volume/Å³  force/(eV/Å)  pressure/GPa  cycles
   1   -809.7701    720.846        0.8183         2.043      23
   2  -809.71763    706.505        0.7993         3.216      13
   3  -809.89484    722.439        0.1888        -0.188      21
   4  -809.88312    719.153          0.22        -0.067      12
   5   -809.9128    720.136        0.0866         0.051      13
   6  -809.91439    719.854        0.0548        -0.117       9
   7  -809.90057    718.152        0.3208        -0.154      11
   8  -809.92023    719.273        0.0886        -0.042      16
   9  -809.92475    719.633        0.2259        -0.218      16
  10  -809.92971    719.105        0.0581        -0.111      13
  11  -809.93238     718.43        0.1064        -0.117      11
  12  -809.93444     717.41        0.1532        -0.301      11
  13  -809.93898    716.596        0.0949        -0.051      11
  14  -809.94063    715.929        0.0872         0.083      11
  15  -809.94285    715.347        0.1116        -0.304       9
  16  -809.88174    711.888        0.7521        -0.755      13
  17  -809.94164    714.464        0.0804         -0.02      14
  18  -809.94309    714.866        0.0535        -0.168      12
  19  -809.94367    714.954        0.1215        -0.051      10
  20  -809.94405    714.806        0.0635        -0.008      11
  21  -809.94426    714.874        0.0311        -0.011      10

VASP's OSZICAR for S18, on the final 3×3×3 k-mesh:
       N       E                     dE             d eps       ncg     rms          rms(c)
DAV:   1     0.478836834667E+04    0.47884E+04   -0.21349E+05 13720   0.172E+03
DAV:   2    -0.349425063667E+03   -0.51378E+04   -0.47648E+04 21720   0.882E+02
DAV:   3    -0.987680850910E+03   -0.63826E+03   -0.62778E+03 20440   0.284E+02
DAV:   4    -0.101923345037E+04   -0.31553E+02   -0.31292E+02 20830   0.659E+01
DAV:   5    -0.102028121103E+04   -0.10478E+01   -0.10440E+01 22310   0.124E+01
DAV:   6    -0.102031529494E+04   -0.34084E-01   -0.34006E-01 20580   0.220E+00    0.869E+01
DAV:   7    -0.829491298269E+03    0.19082E+03   -0.43763E+01 19020   0.216E+01    0.720E+01
DAV:   8    -0.811359072392E+03    0.18132E+02   -0.17711E+02 20380   0.455E+01    0.586E+01
DAV:   9    -0.823791298777E+03   -0.12432E+02   -0.10794E+02 20800   0.427E+01    0.255E+01
DAV:  10    -0.809280911013E+03    0.14510E+02   -0.33934E+01 20790   0.237E+01    0.110E+01
DAV:  11    -0.809909911527E+03   -0.62900E+00   -0.53199E+00 19880   0.674E+00    0.697E+00
DAV:  12    -0.809968211411E+03   -0.58300E-01   -0.46633E-01 24100   0.274E+00    0.647E+00
DAV:  13    -0.810025884721E+03   -0.57673E-01   -0.82150E-02 20620   0.102E+00    0.593E+00
DAV:  14    -0.809991266434E+03    0.34618E-01   -0.28158E-02 20380   0.934E-01    0.454E+00
DAV:  15    -0.809947885292E+03    0.43381E-01   -0.95980E-02 20140   0.124E+00    0.847E-01
DAV:  16    -0.809948222654E+03   -0.33736E-03   -0.59353E-03 20110   0.299E-01    0.627E-01
DAV:  17    -0.809945947435E+03    0.22752E-02   -0.32130E-03 20400   0.251E-01    0.765E-01
DAV:  18    -0.809944552514E+03    0.13949E-02   -0.32123E-03 20160   0.236E-01    0.587E-01
DAV:  19    -0.809944498364E+03    0.54150E-04   -0.87671E-04 20940   0.114E-01    0.175E-01
DAV:  20    -0.809944501492E+03   -0.31282E-05   -0.46593E-05 12620   0.408E-02
   1 F= -.80994450E+03 E0= -.80994450E+03  d E =-.188837E-51  mag=     4.0000

S20, as DFT relaxed it:
P1; a 7.540, b 9.771, c 9.902, α 94.1, β 90.4, γ 90.5
Ta 0.709 0.792 0.766
Ta 0.228 0.224 0.249
Ta 0.955 0.287 0.771
Ta 0.457 0.283 0.755
Ta 0.957 0.737 0.271
Ta 0.456 0.734 0.253
Ta 0.469 0.005 0.997
Ta 0.974 0.998 0.010
Se 0.870 0.533 0.540
Se 0.380 0.439 0.440
Se 0.716 0.062 0.537
Se 0.109 0.510 0.051
Se 0.611 0.510 0.980
Se 0.221 0.965 0.477
O 0.755 0.296 0.161
O 0.278 0.701 0.685
O 0.217 0.688 0.796
O 0.752 0.218 0.250
O 0.515 0.890 0.827
O 0.045 0.114 0.171
O 0.661 0.658 0.907
O 0.227 0.125 0.418
O 0.729 0.908 0.607
O 0.183 0.366 0.122
O 0.038 0.902 0.390
O 0.499 0.571 0.122
O 0.990 0.435 0.919
O 0.533 0.133 0.617
O 0.209 0.689 0.249
O 0.708 0.740 0.307
O 0.205 0.264 0.729
O 0.709 0.340 0.761
O 0.894 0.147 0.613
O 0.428 0.453 0.885
O 0.398 0.889 0.396
O 0.931 0.557 0.154
O 0.762 0.425 0.441
O 0.439 0.597 0.418
O 0.429 0.420 0.598
O 0.001 0.463 0.649
O 0.401 0.128 0.157
O 0.909 0.862 0.846
O 0.955 0.841 0.122
O 0.460 0.849 0.115
O 0.947 0.155 0.895
O 0.471 0.169 0.894
O 0.469 0.324 0.331
O 0.992 0.645 0.463
O 0.213 0.972 0.960
O 0.715 0.017 0.033
O 0.169 0.395 0.398
O 0.725 0.632 0.634
Ta has 5 or 6 O at 1.80–2.20 Å, not counting any longer bonds; Se has 3 or 4 O at 1.60–1.74 Å; O–O contacts of 1.20–1.21 Å.

The relaxation of S20 on the coarser k-mesh, printed by the script:
step   energy/eV  volume/Å³  force/(eV/Å)  pressure/GPa  cycles
   1  -809.85415    730.563        0.7553         1.969      22
   2  -809.81016    716.028        0.7705          2.91      14
   3  -809.97355    731.582        0.1704        -0.225       5
   4  -809.96808    726.861         0.154        -0.045      12
   5  -809.98521     727.81        0.0919          0.08      15
   6  -809.98485    726.857        0.0639         0.046      12
   7  -809.99064    727.679        0.0253        -0.009      15

VASP's OSZICAR for S20, on the final 3×3×3 k-mesh:
       N       E                     dE             d eps       ncg     rms          rms(c)
DAV:   1     0.478619651945E+04    0.47862E+04   -0.21286E+05 13720   0.172E+03
DAV:   2    -0.342765070322E+03   -0.51290E+04   -0.47568E+04 21730   0.878E+02
DAV:   3    -0.987388683495E+03   -0.64462E+03   -0.63400E+03 20470   0.285E+02
DAV:   4    -0.101910023381E+04   -0.31712E+02   -0.31454E+02 20840   0.661E+01
DAV:   5    -0.102014988590E+04   -0.10497E+01   -0.10456E+01 22280   0.124E+01
DAV:   6    -0.102018471441E+04   -0.34829E-01   -0.34746E-01 20600   0.222E+00    0.875E+01
DAV:   7    -0.829346594518E+03    0.19084E+03   -0.43572E+01 19510   0.216E+01    0.727E+01
DAV:   8    -0.811116025934E+03    0.18231E+02   -0.17337E+02 20280   0.451E+01    0.593E+01
DAV:   9    -0.826542710020E+03   -0.15427E+02   -0.11868E+02 20810   0.448E+01    0.273E+01
DAV:  10    -0.809198552806E+03    0.17344E+02   -0.42505E+01 20580   0.267E+01    0.114E+01
DAV:  11    -0.809956519818E+03   -0.75797E+00   -0.58578E+00 19830   0.737E+00    0.744E+00
DAV:  12    -0.809997847208E+03   -0.41327E-01   -0.40965E-01 24220   0.257E+00    0.713E+00
DAV:  13    -0.810080748122E+03   -0.82901E-01   -0.13162E-01 20770   0.136E+00    0.605E+00
DAV:  14    -0.810010587913E+03    0.70160E-01   -0.88291E-02 20340   0.147E+00    0.419E+00
DAV:  15    -0.809991864315E+03    0.18724E-01   -0.48139E-02 20380   0.859E-01    0.104E+00
DAV:  16    -0.809991262733E+03    0.60158E-03   -0.42811E-03 21220   0.240E-01    0.750E-01
DAV:  17    -0.809988225440E+03    0.30373E-02   -0.53423E-03 20910   0.318E-01    0.693E-01
DAV:  18    -0.809987397165E+03    0.82828E-03   -0.24521E-03 20160   0.211E-01    0.291E-01
DAV:  19    -0.809987399288E+03   -0.21234E-05   -0.36276E-04 20980   0.761E-02    0.143E-01
DAV:  20    -0.809987383422E+03    0.15866E-04   -0.90284E-05 16870   0.424E-02    0.103E-01
DAV:  21    -0.809987382253E+03    0.11699E-05   -0.16679E-05  9710   0.196E-02
   1 F= -.80998738E+03 E0= -.80998738E+03  d E =-.198002E-11  mag=     4.0000

SeO3, as DFT relaxed it:
P1; a 6.785, b 6.805, c 11.176, α 86.6, β 83.1, γ 85.6
Se 0.125 0.709 0.362
Se 0.071 0.182 0.653
Se 0.074 0.745 0.746
Se 0.689 0.801 0.300
Se 0.585 0.257 0.355
Se 0.531 0.727 0.660
Se 0.612 0.263 0.715
Se 0.161 0.289 0.270
O 0.853 0.701 0.406
O 0.030 0.004 0.780
O 0.115 0.769 0.600
O 0.130 0.553 0.235
O 0.759 0.542 0.037
O 0.291 0.286 0.937
O 0.688 0.407 0.996
O 0.188 0.418 0.986
O 0.518 0.643 0.327
O 0.531 0.468 0.619
O 0.333 0.711 0.782
O 0.135 0.917 0.285
O 0.433 0.262 0.234
O 0.711 0.718 0.744
O 0.451 0.109 0.688
O 0.572 0.991 0.395
O 0.037 0.864 0.029
O 0.572 0.947 0.964
O 0.967 0.029 0.050
O 0.474 0.913 0.060
O 0.146 0.289 0.416
O 0.816 0.178 0.609
O 0.045 0.377 0.732
O 0.796 0.266 0.271
Se has 3 O at 1.62–1.86 Å; O–O contacts of 1.21 Å.

The relaxation of SeO3 on the coarser k-mesh, printed by the script:
step   energy/eV  volume/Å³  force/(eV/Å)  pressure/GPa  cycles
   1  -268.63393    525.245        0.6713         1.615      19
   2  -268.63944    514.806        0.6801         1.877      11
   3  -268.72565    513.884        0.1206          0.08      11
   4  -268.71706     514.66        0.1675        -0.335      14
   5  -268.73167    511.571         0.065        -0.054      11
   6  -268.73286    511.205        0.0892        -0.102      11
   7  -268.73681    512.211        0.0542         -0.06      11
   8  -268.73625    512.572        0.0433         -0.04      11
   9  -268.73828    512.169        0.0624        -0.069      11
  10  -268.73752    511.293        0.1122        -0.102      11
  11  -268.73956    511.209        0.0717         -0.07      11
  12  -268.73973    510.314        0.1027        -0.071      11
  13   -268.7403    509.138        0.2217        -0.074      10
  14  -268.74109    509.302        0.1215        -0.047      11
  15  -268.74068    510.833        0.0616        -0.026      11
  16  -268.74143    511.185        0.1505        -0.089      11
  17  -268.74121    509.729        0.1156         0.003      10
  18  -268.74192    509.557        0.0332        -0.043      11
  19  -268.83463    509.557         0.106        -0.089      19
  20  -268.82484    499.429        0.1068          0.21      11
  21  -268.83822    505.395        0.0338         0.084      13
  22  -268.84131    508.256        0.0224        -0.036      11
  23  -268.84015    510.198        0.0284        -0.137      14

VASP's OSZICAR for SeO3, on the final 4×4×2 k-mesh:
       N       E                     dE             d eps       ncg     rms          rms(c)
DAV:   1     0.204768852203E+04    0.20477E+04   -0.10083E+05 10640   0.158E+03
DAV:   2    -0.683203960887E+02   -0.21160E+04   -0.19559E+04 17328   0.743E+02
DAV:   3    -0.346212351233E+03   -0.27789E+03   -0.26981E+03 16256   0.223E+02
DAV:   4    -0.356630787381E+03   -0.10418E+02   -0.10245E+02 16176   0.553E+01
DAV:   5    -0.357058434460E+03   -0.42765E+00   -0.42469E+00 16216   0.861E+00
DAV:   6    -0.357080682834E+03   -0.22248E-01   -0.22191E-01 16672   0.233E+00    0.298E+01
DAV:   7    -0.273426134259E+03    0.83655E+02   -0.14526E+01 15304   0.204E+01    0.186E+01
DAV:   8    -0.268445612673E+03    0.49805E+01   -0.40058E+01 16352   0.305E+01    0.999E+00
DAV:   9    -0.268717876669E+03   -0.27226E+00   -0.52923E+00 15768   0.134E+01    0.697E+00
DAV:  10    -0.268844303338E+03   -0.12643E+00   -0.16534E+00 16496   0.793E+00    0.217E+00
DAV:  11    -0.268815278055E+03    0.29025E-01   -0.24205E-01 16528   0.316E+00    0.110E+00
DAV:  12    -0.268845049226E+03   -0.29771E-01   -0.16696E-01 16912   0.210E+00    0.928E-01
DAV:  13    -0.268837878390E+03    0.71708E-02   -0.27463E-02 16344   0.131E+00    0.380E-01
DAV:  14    -0.268839915280E+03   -0.20369E-02   -0.14130E-02 16456   0.633E-01    0.141E-01
DAV:  15    -0.268839926062E+03   -0.10782E-04   -0.11949E-03 15328   0.236E-01    0.114E-01
DAV:  16    -0.268840069332E+03   -0.14327E-03   -0.57132E-04 17840   0.177E-01    0.502E-02
DAV:  17    -0.268840130712E+03   -0.61379E-04   -0.20550E-04 16072   0.685E-02    0.280E-02
DAV:  18    -0.268840150231E+03   -0.19519E-04   -0.48065E-05 12384   0.398E-02    0.154E-02
DAV:  19    -0.268840150626E+03   -0.39512E-06   -0.11812E-05  7072   0.225E-02
   1 F= -.26884015E+03 E0= -.26884015E+03  d E =-.620016E-26  mag=     8.0000

Se2O5, as DFT relaxed it:
P21/c; a 4.483, b 6.991, c 13.577, α 90.0, β 92.2, γ 90.0
Se 4e 0.849 0.248 0.639
Se 4e 0.996 0.300 0.872
O 4e 0.206 0.258 0.641
O 4e 0.750 0.290 0.771
O 4e 0.789 0.145 0.462
O 4e 0.205 0.387 0.381
O 4e 0.231 0.015 0.342
Se has 3 or 4 O at 1.60–1.89 Å.

The relaxation of Se2O5 on the coarser k-mesh, printed by the script:
step   energy/eV  volume/Å³  force/(eV/Å)  pressure/GPa  cycles
   1  -244.20763     471.88        0.1864        -0.958       8
   2   -244.2723    462.498          0.19        -0.708      10
   3  -244.34369    453.642        0.1791        -0.508      10
   4  -244.39992     444.92        0.1744        -0.326      10
   5   -244.4429    436.466        0.1514        -0.163      10
   6  -244.46442    426.654        0.0866         0.034      10
   7  -244.46369    423.863        0.0429         0.025       9
   8  -244.46745    425.245        0.0193        -0.042      10

VASP's OSZICAR for Se2O5, on the final 5×4×2 k-mesh:
       N       E                     dE             d eps       ncg     rms          rms(c)
DAV:   1    -0.244569120936E+03   -0.24457E+03   -0.34178E+00  4806   0.176E+01    0.152E+00
DAV:   2    -0.244551178312E+03    0.17943E-01   -0.30703E-01  6120   0.293E+00    0.892E-01
DAV:   3    -0.244549980802E+03    0.11975E-02   -0.38928E-02  6424   0.111E+00    0.352E-01
DAV:   4    -0.244551079559E+03   -0.10988E-02   -0.62179E-03  6696   0.459E-01    0.899E-02
DAV:   5    -0.244551138788E+03   -0.59230E-04   -0.38145E-04  6904   0.161E-01    0.415E-02
DAV:   6    -0.244551160234E+03   -0.21446E-04   -0.99148E-05  6168   0.800E-02    0.153E-02
DAV:   7    -0.244551167317E+03   -0.70830E-05   -0.21045E-05  3024   0.269E-02
   1 F= -.24455117E+03 E0= -.24455117E+03  d E =-.232397E-24

SeO2, as DFT relaxed it:
P42/mbc; a 8.278, b 8.278, c 5.065, α 90.0, β 90.0, γ 90.0
Se 8h 0.293 0.365 0.500
O 8h 0.328 0.559 0.500
O 8g 0.137 0.363 0.250
Se has 3 O at 1.64–1.81 Å.

The relaxation of SeO2 on the coarser k-mesh, printed by the script:
step   energy/eV  volume/Å³  force/(eV/Å)  pressure/GPa  cycles
   1   -223.5078    369.929         0.175        -1.127       9
   2  -223.56247    362.568        0.1992        -0.754      12
   3  -223.62285    347.287        0.0813         0.202      11
   4  -223.62374    347.027        0.0134         0.024      10

VASP's OSZICAR for SeO2, on the final 5×3×3 k-mesh:
       N       E                     dE             d eps       ncg     rms          rms(c)
DAV:   1    -0.223659881983E+03   -0.22366E+03   -0.29389E+00  2592   0.151E+01    0.148E+00
DAV:   2    -0.223638840662E+03    0.21041E-01   -0.26372E-01  2880   0.392E+00    0.798E-01
DAV:   3    -0.223638977102E+03   -0.13644E-03   -0.38000E-02  2712   0.102E+00    0.448E-01
DAV:   4    -0.223639726050E+03   -0.74895E-03   -0.10246E-02  2896   0.667E-01    0.141E-01
DAV:   5    -0.223639560886E+03    0.16516E-03   -0.96161E-04  2992   0.438E-01    0.461E-02
DAV:   6    -0.223639622071E+03   -0.61185E-04   -0.35070E-04  2744   0.103E-01    0.237E-02
DAV:   7    -0.223639632326E+03   -0.10255E-04   -0.19171E-05  1792   0.562E-02    0.816E-03
DAV:   8    -0.223639634572E+03   -0.22461E-05   -0.16170E-05  1200   0.404E-02
   1 F= -.22363963E+03 E0= -.22363963E+03  d E =-.484767E-21
